# A swap for F1-1: Sr3Sn2Mo7O28

Its self-consistent runs, the preliminary ones and those for corrections included. Energies and band edges depend on the cutoff and k-points, and different programs and functionals share no zero. A gap that is reported also takes in k-points off these meshes
| Program | Functional | Cutoff (eV) | Cell | Å³/atom | k-points | Energy (eV) | Band edges on its mesh (eV) | Pressure (GPa) | Largest force (eV/Å) |
| --- | --- | --- | --- | --- | --- | --- | --- | --- | --- |
| Our DFT code | r2scan+rvv10 | 500 | Sr3Sn2Mo7O28 | 12.855 | 10 | −73428.58085 | 7.2379 10.0629 | −0.285 | 0.0886 |
| Our DFT code | r2scan+rvv10 | 500 | Sr3Sn2Mo7O28 | 12.842 | 10 | −73428.58209 | 7.2512 10.0907 | −0.004 | 0.0036 |
| Our DFT code | r2scan+rvv10 | 500 | Sr3Sn2Mo7O28 | 12.842 | 42 | −73428.58217 | 7.2512 10.0712 | −0.003 | 0.0045 |
| Our DFT code | r2scan+rvv10 | 500 | Sr9Sn6Mo21O84 | 12.842 | 6 | −220284.27908 | 7.4493 9.6521 | −0.129 | 0.0075 |
| Our DFT code | r2scan+rvv10 (spin) | 500 | Sr9Sn6Mo21O84 | 12.842 | 6 | −220284.27908 | 7.4493 9.6521 | −0.129 | 0.0075 |
| Our DFT code | r2scan+rvv10 | 500 | Sr9Mo21Sn6O84 | 12.842 | 6 | −220283.83107 | 7.9492 9.6473 | −0.251 | 0.0191 |
| Our DFT code | r2scan+rvv10 (spin) | 500 | Sr9Mo21Sn6O84 | 12.842 | 6 | −220283.83107 | 7.9492 9.6473 | −0.251 | 0.0191 |
| Our DFT code | r2scan+rvv10 | 500 | Sr9Sn6Mo21O84 | 12.842 | 6 | −220284.08190 | 7.8253 9.4989 | −0.241 | 0.0152 |
| Our DFT code | r2scan+rvv10 (spin) | 500 | Sr9Sn6Mo21O84 | 12.842 | 6 | −220284.08190 | 7.8253 9.4989 | −0.241 | 0.0152 |
| Our DFT code | r2scan+rvv10 | 500 | Sr3Sn2Mo7O28 | 12.842 | 28 | −73428.58213 | 7.2474 10.0769 | −0.003 | 0.0045 |
| Our DFT code | r2scan+rvv10 | 500 | Sr3Sn2Mo7O28 | 12.842 | 10 | −73428.58209 | 7.2512 10.0907 |  |  |
| Our DFT code | r2scan+rvv10 | 500 | Sr3Sn2Mo7O28 | 12.842 | 14 | −73428.58222 | 7.2474 10.0877 | −0.004 | 0.0045 |
| Our DFT code | r2scan+rvv10 | 500 | Sr9Sn6Mo21O84 | 12.842 | 10 | −220284.27897 | 7.4516 9.6521 | −0.129 | 0.0075 |
| Our DFT code | r2scan+rvv10 | 500 | Sr9Sn6Mo21O84 | 12.842 | 6 | −220285.74657 | 7.2477 10.0874 | −0.004 | 0.0139 |
